# Optical properties: KGdAl8O14, polymorph F2

The nominal charges in KGdAl8O14 are K +1, Gd +3, Al +3 and O -2.

Optical properties of KGdAl8O14 in polymorph F2
Structure: F2-1 (C2), 48 atoms, standing for 90% of the weight at 300 K
That share includes any other orderings that were assigned to it
Spins: collinear, with opposed sublattices, the lowest order found in this cell; U − J: Gd 4.4 eV, as calculated in VASP for this composition, from linear response
Method: independent electrons in r²SCAN+rVV10+U, shifted by 1.25 eV to HSE06's gap
Left out: excitons, local fields (not in the ±; a field response has them), transitions that need a phonon, spin–orbit coupling in the spectrum, bands over 24 eV up, transitions within an open shell
Not converged: absorption just above the edge, and so its onset
Not in the ±: the shift gives a least direct gap of 6.04 eV, above HSE06's own 6.01 at its few points (F2-1 (C2))
Not in the ±: the r²SCAN+U run that starts HSE06 has a gap of 4.88 eV, against the spectrum's 4.76 (F2-1 (C2))
No result: spin–orbit coupling


VASP, diagonal of the static dielectric tensor before the shift (principal values and birefringence use the whole tensor)
     E(ev)        X           Y           Z
    0.000000    2.979328    2.885387    2.857399

VASP, HSE06's levels at the band edges (eV; both spins have the same)
 spin component 2
 k-point     3 :       0.0000    0.5000    0.0000
  band No.  band energies     occupation
    134       3.5402      1.00000
    135       3.6923      1.00000
    136       9.8633      0.00000
    137       9.9504      0.00000
 spin component 1
 k-point     1 :       0.0000    0.0000    0.0000
  band No.  band energies     occupation
    134       3.5813      1.00000
    135       3.6901      1.00000
    136       9.7013      0.00000
    137       9.9388      0.00000

Direct transitions in r²SCAN+rVV10+U, with oscillator strengths f along x, y, z
lowest: 4.792 eV at Γ, (O p 98%) → (Gd f 25%, Gd d 24%, O s 19% and K s 13%), f = 0.0000, 0.0000, 0.0706

First and highest prominent peaks of the mean ε₂ below 16 eV
10.06 eV: 2.39, O p → Gd d 37% and O p → O p 21%
13.22 eV: 2.62, O p → O p 21% and O p → K d 20%

Colour of daylight after 10 µm (CIELAB)
after the shift: L* 100, a* 0, b* 0
with no shift: L* 100, a* 0, b* 0

Values (± is the change between k-meshes, and at least the last digit)
Gap in r²SCAN+rVV10+U (eV): 4.76
Gap in HSE06 (eV): 6.01 ± 0.05
Least direct gap after the shift (eV): 6.04 ± 0.05
Mean electronic permittivity after the shift: 2.72 ± 0.01
Most that the missing bands could add to it, by the sum rule: 0.54
Mean permittivity with no shift: 2.91
Mean index at 589 nm: 1.666 ± 0.003
Birefringence at 589 nm without local fields: 0.033 ± 0.002
Abbe number: 61 ± 1
Energy at which absorption first reaches 1 per µm (eV): 6.38 ± 0.32
Absorption 0.5 eV above the least direct gap (1/µm): 2.1 ± 0.9



Wall time and hardware
r²SCAN+rVV10+U, self-consistent (for the spectrum), in VASP at 600 eV, 48 atoms of F2-1 (C2), 9 k-points, 186 bands: 763 s on 16 CPU cores (AMD EPYC)
r²SCAN+rVV10+U, dielectric function at the held density (for the spectrum), in VASP at 600 eV, 48 atoms of F2-1 (C2), 6 k-points, 304 bands: 225 s on 16 CPU cores (AMD EPYC)
r²SCAN+rVV10+U, dielectric function at the held density (for the spectrum), in VASP at 600 eV, 48 atoms of F2-1 (C2), 16 k-points, 304 bands: 551 s on 16 CPU cores (AMD EPYC)
r²SCAN+rVV10+U, dipoles at single k-points at the held density (for the spectrum), in VASP at 600 eV, 48 atoms of F2-1 (C2), 2 k-points, 208 bands: 104 s on 16 CPU cores (AMD EPYC)
r²SCAN+U, self-consistent (for HSE06's gap), in VASP at 500 eV, 48 atoms of F2-1 (C2), 4 k-points, 188 bands: 268 s on 16 CPU cores (AMD EPYC)
r²SCAN+U, continued with the band edges' points (for HSE06's gap), in VASP at 500 eV, 48 atoms of F2-1 (C2), 4 k-points, 185 bands: 109 s on 16 CPU cores (AMD EPYC)
HSE06, self-consistent from converged r²SCAN+U orbitals (for HSE06's gap), in VASP at 500 eV, 48 atoms of F2-1 (C2), 4 k-points, 160 bands: 2422 s on 16 CPU cores (AMD EPYC)
r²SCAN+U, self-consistent (for the error bar of HSE06's gap), in VASP at 500 eV, 48 atoms of F2-1 (C2), 4 k-points, 185 bands: 304 s on 16 CPU cores (AMD EPYC)
r²SCAN+U, continued with the band edges' points (for the error bar of HSE06's gap), in VASP at 500 eV, 48 atoms of F2-1 (C2), 5 k-points, 188 bands: 196 s on 16 CPU cores (AMD EPYC)
HSE06, self-consistent from converged r²SCAN+U orbitals (for the error bar of HSE06's gap), in VASP at 500 eV, 48 atoms of F2-1 (C2), 5 k-points, 160 bands: 2517 s on 16 CPU cores (AMD EPYC)

Further known sources of error: the limited number of empty bands; the mesh of k-points or wave vectors.
